# Thermodynamic integration for S514: SrCuHg3Au2I12

Its self-consistent runs, the preliminary ones and those for corrections included. Energies and band edges depend on the cutoff and k-points, and different programs and functionals share no zero
| Program | Functional | Cutoff (eV) | Cell | Å³/atom | k-points | Energy (eV) | Pressure (GPa) | Largest force (eV/Å) |
| --- | --- | --- | --- | --- | --- | --- | --- | --- |
| VASP | r2scan+rvv10 | 600 | Sr1Cu1Hg3Au2I12 | 37.543 | 38 | −576.07944 | −0.000 | 0.0225 |
| VASP | r2scan+rvv10 | 600 | Sr2Cu2Hg6Au4I24 | 43.754 | 10 | −1141.60963 | −0.028 | 1.7621 |
| VASP | r2scan+rvv10 | 600 | Sr2Cu2Hg6Au4I24 | 43.805 | 10 | −1139.33836 | −0.122 | 3.4444 |
| VASP | r2scan+rvv10 | 600 | Sr2Cu2Hg6Au4I24 | 53.566 | 10 | −1133.79906 | −0.619 | 2.4252 |
| VASP | r2scan+rvv10 | 600 | Sr2Cu2Hg6Au4I24 | 39.011 | 10 | −1150.50784 | −0.194 | 1.0830 |
| VASP | r2scan+rvv10 | 600 | Sr2Cu2Hg6Au4I24 | 53.598 | 10 | −1134.19252 | −1.293 | 2.5508 |
| VASP | r2scan+rvv10 | 600 | Sr2Cu2Hg6Au4I24 | 46.906 | 10 | −1137.90646 | −0.884 | 2.6084 |
| VASP | r2scan+rvv10 | 600 | Sr2Cu2Hg6Au4I24 | 42.966 | 10 | −1143.71113 | −0.147 | 2.2255 |
| VASP | r2scan+rvv10 | 600 | Sr2Cu2Hg6Au4I24 | 41.921 | 10 | −1145.53526 | −0.955 | 1.4842 |
| VASP | r2scan+rvv10 | 600 | Sr2Cu2Hg6Au4I24 | 50.891 | 10 | −1135.97521 | −0.682 | 2.3430 |
| VASP | r2scan+rvv10 | 600 | Sr2Cu2Hg6Au4I24 | 41.050 | 10 | −1145.35717 | 0.255 | 1.8295 |
| VASP | r2scan+rvv10 | 600 | Sr2Cu2Hg6Au4I24 | 37.882 | 10 | −1149.75638 | 0.592 | 1.2526 |
| VASP | r2scan+rvv10 | 600 | Sr2Cu2Hg6Au4I24 | 39.289 | 10 | −1149.01775 | −0.385 | 1.3639 |
| VASP | r2scan+rvv10 | 600 | Sr2Cu2Hg6Au4I24 | 53.938 | 10 | −1131.96174 | −0.033 | 3.8685 |
